# Searches of neighbouring compositions: K4TlSb6AuO18

DFT here is VASP in r²SCAN+rVV10. “The potential” is a learned interatomic potential.

KTlSb4O12, as DFT relaxed it:
P-31m; a 5.293, b 5.293, c 10.527, α 90.0, β 90.0, γ 120.0
K 1b 0.000 0.000 0.500
Tl 1a 0.000 0.000 0.000
Sb 4h 0.667 0.333 0.228
O 6k 0.621 0.621 0.327
O 6k 0.362 0.362 0.120
K has 6 O at 2.71 Å; Tl has 6 O at 2.29 Å; Sb has 6 O at 1.96–2.04 Å.

The relaxation of KTlSb4O12 on the coarser k-mesh, printed by the script:
step   energy/eV  volume/Å³  force/(eV/Å)  pressure/GPa  cycles
   1  -259.11024    250.678        0.4304          3.74      11
   2  -259.18423    254.903        0.0278         0.341      15
   3  -259.18474    255.403        0.0187        -0.047      13

VASP's OSZICAR for KTlSb4O12, on the final 5×5×2 k-mesh:
       N       E                     dE             d eps       ncg     rms          rms(c)
DAV:   1    -0.259228937468E+03   -0.25923E+03   -0.37955E+00  4072   0.312E+01    0.336E+00
DAV:   2    -0.259173679598E+03    0.55258E-01   -0.52568E-01  4160   0.156E+01    0.151E+00
DAV:   3    -0.259183280968E+03   -0.96014E-02   -0.17571E-01  4160   0.537E+00    0.105E+00
DAV:   4    -0.259185646239E+03   -0.23653E-02   -0.24414E-02  4160   0.179E+00    0.115E+00
DAV:   5    -0.259186169998E+03   -0.52376E-03   -0.39330E-03  4160   0.745E-01    0.117E+00
DAV:   6    -0.259187333791E+03   -0.11638E-02   -0.18788E-03  4152   0.699E-01    0.238E+00
DAV:   7    -0.259187669236E+03   -0.33544E-03   -0.30271E-02  4024   0.332E+00    0.223E+00
DAV:   8    -0.259186337374E+03    0.13319E-02   -0.49085E-03  4112   0.124E+00    0.107E+00
DAV:   9    -0.259186124887E+03    0.21249E-03   -0.71764E-04  4112   0.300E-01    0.833E-01
DAV:  10    -0.259186080160E+03    0.44727E-04   -0.14957E-04  3608   0.128E-01    0.669E-01
DAV:  11    -0.259185906288E+03    0.17387E-03   -0.79985E-04  3896   0.499E-01    0.215E-02
DAV:  12    -0.259185920279E+03   -0.13991E-04   -0.18870E-04  3632   0.128E-01    0.154E-02
DAV:  13    -0.259185917796E+03    0.24837E-05   -0.69776E-06  1928   0.615E-02
   1 F= -.25918592E+03 E0= -.25918592E+03  d E =-.588329E-82

KSb2AuO7, as DFT relaxed it:
C2/m; a 12.508, b 7.332, c 8.489, α 90.0, β 131.8, γ 90.0
K 4i 0.290 0.000 0.691
Sb 8j 0.580 0.749 0.779
Au 4i 0.154 0.000 0.196
O 8j 0.287 0.700 0.899
O 8j 0.101 0.807 0.295
O 4h 0.500 0.818 0.500
O 4i 0.563 0.000 0.842
O 4i 0.112 0.000 0.741
K has 8 O at 2.53–2.88 Å; Sb has 6 O at 1.93–2.09 Å; Au has 4 O at 1.97–2.03 Å.

The relaxation of KSb2AuO7 on the coarser k-mesh, printed by the script:
step   energy/eV  volume/Å³  force/(eV/Å)  pressure/GPa  cycles
   1  -327.01844    284.926        0.2369         3.751      11
   2  -327.09293    289.721        0.0135         0.226      14
   3  -327.09325    290.284        0.0066        -0.052      14

VASP's OSZICAR for KSb2AuO7, on the final 4×4×4 k-mesh:
       N       E                     dE             d eps       ncg     rms          rms(c)
DAV:   1    -0.327092800319E+03   -0.32709E+03   -0.51067E+00 11464   0.281E+01    0.492E+00
DAV:   2    -0.327093996905E+03   -0.11966E-02   -0.56170E-01 12192   0.131E+01    0.410E+00
DAV:   3    -0.327095306989E+03   -0.13101E-02   -0.13765E-01 12184   0.585E+00    0.257E+00
DAV:   4    -0.327098212260E+03   -0.29053E-02   -0.31678E-02 12192   0.282E+00    0.383E-01
DAV:   5    -0.327097966510E+03    0.24575E-03   -0.57391E-03 12192   0.100E+00    0.351E-01
DAV:   6    -0.327098008983E+03   -0.42472E-04   -0.16044E-03 12192   0.497E-01    0.177E-01
DAV:   7    -0.327098003587E+03    0.53962E-05   -0.38964E-04 12136   0.267E-01    0.627E-02
DAV:   8    -0.327098004529E+03   -0.94264E-06   -0.10480E-04  8952   0.161E-01    0.180E-02
DAV:   9    -0.327098008371E+03   -0.38421E-05   -0.28691E-05  7016   0.840E-02
   1 F= -.32709801E+03 E0= -.32709801E+03  d E =-.101255E-97

K3TlSb4O13, as DFT relaxed it:
Pmma; a 7.338, b 7.376, c 10.542, α 90.0, β 90.0, γ 90.0
K 4k 0.250 0.754 0.253
K 2c 0.500 0.000 0.500
Tl 2b 0.000 0.500 0.000
Sb 4k 0.750 0.250 0.251
Sb 2d 0.000 0.500 0.500
Sb 2a 0.500 0.000 0.000
O 8l 0.944 0.304 0.376
O 2f 0.750 0.500 0.180
O 2f 0.750 0.500 0.568
O 2f 0.250 0.500 0.091
O 8l 0.556 0.199 0.123
O 2e 0.250 0.000 0.682
O 2e 0.250 0.000 0.069
K has 6 or 7 O at 2.53–2.66 Å; Tl has 2 O at 2.07 Å; Sb has 6 O at 1.97–2.00 Å.

The relaxation of K3TlSb4O13 on the coarser k-mesh, printed by the script:
step   energy/eV  volume/Å³  force/(eV/Å)  pressure/GPa  cycles
   1  -577.53546    560.537        0.2255         3.293      11
   2  -577.65567    570.489        0.0111         0.058      17

VASP's OSZICAR for K3TlSb4O13, on the final 3×3×2 k-mesh:
       N       E                     dE             d eps       ncg     rms          rms(c)
DAV:   1    -0.578611813890E+03   -0.57861E+03   -0.11491E+01  7088   0.516E+01    0.768E+00
DAV:   2    -0.577673021261E+03    0.93879E+00   -0.24266E+00  7096   0.336E+01    0.208E+00
DAV:   3    -0.577664180586E+03    0.88407E-02   -0.10194E+00  7296   0.108E+01    0.128E+00
DAV:   4    -0.577670770190E+03   -0.65896E-02   -0.13610E-01  7200   0.354E+00    0.129E+00
DAV:   5    -0.577674723867E+03   -0.39537E-02   -0.22143E-02  7296   0.165E+00    0.967E-01
DAV:   6    -0.577672783649E+03    0.19402E-02   -0.11778E-02  6792   0.105E+00    0.353E-01
DAV:   7    -0.577672262075E+03    0.52157E-03   -0.60975E-03  7024   0.124E+00    0.187E-01
DAV:   8    -0.577672391045E+03   -0.12897E-03   -0.10419E-03  6944   0.272E-01    0.270E-01
DAV:   9    -0.577672338976E+03    0.52069E-04   -0.23941E-04  5528   0.218E-01    0.171E-01
DAV:  10    -0.577672368808E+03   -0.29832E-04   -0.10390E-04  4992   0.232E-01    0.123E-01
DAV:  11    -0.577672370728E+03   -0.19198E-05   -0.35599E-05  3496   0.106E-01
   1 F= -.57767237E+03 E0= -.57767237E+03  d E =-.286795-117

TlSb3O8, as DFT relaxed it:
P-1; a 6.750, b 6.971, c 7.640, α 76.1, β 64.0, γ 78.3
Tl 2i 0.481 0.231 0.192
Sb 2i 0.881 0.624 0.193
Sb 2i 0.708 0.297 0.658
Sb 2i 0.946 0.061 0.305
O 2i 0.742 0.035 0.829
O 2i 0.346 0.843 0.515
O 2i 0.968 0.330 0.115
O 2i 0.833 0.912 0.191
O 2i 0.177 0.587 0.195
O 2i 0.729 0.545 0.474
O 2i 0.031 0.185 0.482
O 2i 0.600 0.642 0.164
Tl has 11 O at 2.69–3.17 Å; Sb has 6 O at 1.92–2.17 Å.

The relaxation of TlSb3O8 on the coarser k-mesh, printed by the script:
step   energy/eV  volume/Å³  force/(eV/Å)  pressure/GPa  cycles
   1  -384.43083    306.018        0.3535         3.855      12
   2  -384.50702    311.322        0.0333           0.2      13
   3  -384.50187    312.553        0.0632        -0.211      13
   4  -384.50872    311.822        0.0122         0.017      12

VASP's OSZICAR for TlSb3O8, on the final 4×4×4 k-mesh:
       N       E                     dE             d eps       ncg     rms          rms(c)
DAV:   1    -0.384448303674E+03   -0.38445E+03   -0.61070E+00 19056   0.302E+01    0.352E+00
DAV:   2    -0.384498679022E+03   -0.50375E-01   -0.77706E-01 19600   0.108E+01    0.218E+00
DAV:   3    -0.384508537582E+03   -0.98586E-02   -0.14349E-01 19728   0.619E+00    0.722E-01
DAV:   4    -0.384511597536E+03   -0.30600E-02   -0.36351E-02 19696   0.206E+00    0.402E-01
DAV:   5    -0.384512290963E+03   -0.69343E-03   -0.84473E-03 19632   0.108E+00    0.177E-01
DAV:   6    -0.384512313514E+03   -0.22551E-04   -0.23704E-03 19056   0.639E-01    0.728E-02
DAV:   7    -0.384512327024E+03   -0.13510E-04   -0.79967E-04 19536   0.266E-01    0.366E-02
DAV:   8    -0.384512350549E+03   -0.23525E-04   -0.22699E-04 13864   0.138E-01    0.148E-02
DAV:   9    -0.384512359903E+03   -0.93538E-05   -0.79969E-05 11712   0.109E-01    0.198E-02
DAV:  10    -0.384512363114E+03   -0.32115E-05   -0.27092E-05 10720   0.726E-02
   1 F= -.38451236E+03 E0= -.38451236E+03  d E =-.717493E-11

TlSb2O6, as DFT relaxed it:
P-31m; a 5.300, b 5.300, c 10.761, α 90.0, β 90.0, γ 120.0
Tl 1a 0.000 0.000 0.000
Tl 1b 0.000 0.000 0.500
Sb 4h 0.667 0.333 0.222
O 6k 0.362 0.000 0.117
O 6k 0.620 0.000 0.319
Tl has 6 O at 2.30–2.80 Å; Sb has 6 O at 1.96–2.04 Å.

The relaxation of TlSb2O6 on the coarser k-mesh, printed by the script:
step   energy/eV  volume/Å³  force/(eV/Å)  pressure/GPa  cycles
   1  -301.18085    269.078        0.0431        -1.353      13
   2  -301.21431    263.718         0.038         -0.12      15
   3  -301.21683    261.789        0.0059         0.141      13

VASP's OSZICAR for TlSb2O6, on the final 5×5×2 k-mesh:
       N       E                     dE             d eps       ncg     rms          rms(c)
DAV:   1    -0.301667955204E+03   -0.30167E+03   -0.52164E+00  4120   0.529E+01    0.461E+00
DAV:   2    -0.301209911256E+03    0.45804E+00   -0.13787E+00  4136   0.355E+01    0.116E+00
DAV:   3    -0.301216461819E+03   -0.65506E-02   -0.56364E-01  4160   0.105E+01    0.877E-01
DAV:   4    -0.301220363401E+03   -0.39016E-02   -0.72356E-02  4160   0.334E+00    0.106E+00
DAV:   5    -0.301221105671E+03   -0.74227E-03   -0.11783E-02  4160   0.171E+00    0.934E-01
DAV:   6    -0.301219087062E+03    0.20186E-02   -0.17724E-02  4152   0.127E+00    0.734E-01
DAV:   7    -0.301218340886E+03    0.74618E-03   -0.39601E-03  4136   0.145E+00    0.327E-01
DAV:   8    -0.301218325831E+03    0.15056E-04   -0.87655E-04  4136   0.274E-01    0.175E-01
DAV:   9    -0.301218404100E+03   -0.78269E-04   -0.25611E-04  3960   0.370E-01    0.830E-02
DAV:  10    -0.301218412395E+03   -0.82950E-05   -0.26613E-04  3392   0.243E-01    0.763E-02
DAV:  11    -0.301218409719E+03    0.26755E-05   -0.78510E-05  3376   0.128E-01    0.517E-02
DAV:  12    -0.301218405185E+03    0.45337E-05   -0.42037E-06  1760   0.469E-02
   1 F= -.30121841E+03 E0= -.30121841E+03  d E =-.628982E-56

Au2O3, as DFT relaxed it:
Fdd2; a 10.533, b 12.851, c 3.837, α 90.0, β 90.0, γ 90.0
Au 16b 0.867 0.546 0.246
O 8a 0.000 0.000 0.069
O 16b 0.768 0.918 0.877
Au has 4 O at 1.96–2.07 Å.

The relaxation of Au2O3 on the coarser k-mesh, printed by the script:
step   energy/eV  volume/Å³  force/(eV/Å)  pressure/GPa  cycles
   1  -233.87962     133.32        0.1153        -2.068       9
   2  -233.91022    131.154        0.0311        -0.707      11
   3  -233.91444    129.842        0.0085         0.073      11

VASP's OSZICAR for Au2O3, on the final 7×5×4 k-mesh:
       N       E                     dE             d eps       ncg     rms          rms(c)
DAV:   1    -0.233945419060E+03   -0.23395E+03   -0.29498E+00 17085   0.208E+01    0.791E+00
DAV:   2    -0.233924014466E+03    0.21405E-01   -0.18796E-01 18924   0.770E+00    0.623E+00
DAV:   3    -0.233920749271E+03    0.32652E-02   -0.36592E-02 17572   0.419E+00    0.292E+00
DAV:   4    -0.233914509844E+03    0.62394E-02   -0.88863E-03 18892   0.183E+00    0.453E-01
DAV:   5    -0.233914663483E+03   -0.15364E-03   -0.32424E-03 18324   0.410E-01    0.869E-02
DAV:   6    -0.233914639925E+03    0.23559E-04   -0.12316E-04 15708   0.165E-01    0.546E-02
DAV:   7    -0.233914649812E+03   -0.98878E-05   -0.24214E-05 13420   0.485E-02    0.202E-02
DAV:   8    -0.233914652099E+03   -0.22870E-05   -0.48675E-06  7228   0.412E-02
   1 F= -.23391465E+03 E0= -.23391465E+03  d E =-.116333E-43

TlSb5O13, as DFT relaxed it:
P21/m; a 5.569, b 16.978, c 5.572, α 90.0, β 107.3, γ 90.0
Tl 2e 0.371 0.250 0.630
Sb 4f 0.115 0.076 0.886
Sb 2d 0.500 0.000 0.500
Sb 4f 0.267 0.862 0.733
O 2e 0.690 0.250 0.309
O 4f 0.052 0.851 0.947
O 4f 0.516 0.112 0.483
O 4f 0.810 0.000 0.810
O 4f 0.432 0.131 0.976
O 4f 0.976 0.869 0.431
O 4f 0.727 0.010 0.275
Tl has 7 O at 2.68–2.87 Å; Sb has 6 O at 1.91–2.18 Å.

The relaxation of TlSb5O13 on the coarser k-mesh, printed by the script:
step   energy/eV  volume/Å³  force/(eV/Å)  pressure/GPa  cycles
   1  -564.95634    508.433        0.1015         -1.47      11
   2  -564.98274    503.096        0.0159         0.063      11

VASP's OSZICAR for TlSb5O13, on the final 5×5×2 k-mesh:
       N       E                     dE             d eps       ncg     rms          rms(c)
DAV:   1    -0.564964226709E+03   -0.56496E+03   -0.86644E+00 21008   0.333E+01    0.375E+00
DAV:   2    -0.564987948991E+03   -0.23722E-01   -0.97031E-01 22024   0.119E+01    0.205E+00
DAV:   3    -0.564992732874E+03   -0.47839E-02   -0.23970E-01 22048   0.577E+00    0.854E-01
DAV:   4    -0.564997058281E+03   -0.43254E-02   -0.51161E-02 22000   0.244E+00    0.671E-01
DAV:   5    -0.564997922965E+03   -0.86468E-03   -0.10419E-02 22048   0.802E-01    0.531E-01
DAV:   6    -0.564998066215E+03   -0.14325E-03   -0.36509E-03 21400   0.709E-01    0.134E-01
DAV:   7    -0.564997805975E+03    0.26024E-03   -0.15964E-03 21456   0.519E-01    0.444E-02
DAV:   8    -0.564997852276E+03   -0.46301E-04   -0.69883E-04 20384   0.204E-01    0.345E-02
DAV:   9    -0.564997857985E+03   -0.57087E-05   -0.11264E-04 13360   0.942E-02
   1 F= -.56499786E+03 E0= -.56499786E+03  d E =-.462017E-66

The lowest states of the two searches for Tl2Sb2O7, in the potential:
group  atoms  Å³/atom  meV/atom
Imma      22    13.07       0.0
Imma      22    13.07       0.0
C2/c      44    13.12       8.4
C2/c      44    13.07       8.6
C2/c      44    13.07       8.6
P-1       22    13.04      11.7
P-1       22    13.04      11.7
Imma      22    13.09      11.9
Imma      22    13.09      11.9
P-1       22    14.41      19.2
P-1       22    14.04      25.9
P-1       22    14.04      25.9

The lowest of them:
Imma; a 7.251, b 10.775, c 7.362, α 90.0, β 90.0, γ 90.0
Tl 4c 0.250 0.250 0.250
Tl 4a 0.500 0.500 0.500
Sb 4d 0.250 0.250 0.750
Sb 4b 0.500 0.500 0.000
O 16j 0.202 0.118 0.567
O 4e 0.000 0.250 0.850
O 8h 0.000 0.069 0.255
Tl has 2 or 8 O at 2.02–2.76 Å; Sb has 6 O at 1.95–2.00 Å.

The lowest states of the two searches for K2TlSb3O10, in the potential:
group  atoms  Å³/atom  meV/atom
P-1       16    14.05       0.0
P-1       16    14.17       2.6
Cm        16    13.15       7.3
P-1       32    13.06       7.4
P-1       16    13.05       7.5
P21       32    13.11       7.9
P1        16    16.17      15.3
P1        16    16.17      15.3
P1        16    15.43      18.2
P1        16    15.43      18.2
P1        16    14.18      19.5
P1        16    14.18      19.5

The lowest of them:
P-1; a 6.038, b 6.476, c 6.832, α 66.0, β 67.4, γ 83.6
K 2i 0.839 0.454 0.875
Tl 1d 0.500 0.000 0.000
Sb 1h 0.500 0.500 0.500
Sb 2i 0.236 0.010 0.531
O 2i 0.437 0.921 0.726
O 2i 0.760 0.313 0.402
O 2i 0.770 0.692 0.467
O 2i 0.113 0.060 0.279
O 2i 0.459 0.337 0.828
K has 7 O at 2.59–3.00 Å; Tl has 4 O at 2.05–2.29 Å; Sb has 6 O at 1.93–2.05 Å.

The lowest states of the two searches for KTl2Sb3O10, in the potential:
group  atoms  Å³/atom  meV/atom
P-1       32    13.32       0.0
C2        32    13.35       6.4
P1        32    13.37       8.1
P1        32    13.37       8.7
P1        32    13.37      11.0
P1        32    13.39      12.9
P-1       32    13.32      15.4
P1        32    13.32      16.1
P1        32    13.35      17.7
P-1       32    13.36      19.1
P2        32    13.38      20.4
P1        32    13.44      26.4

The lowest of them:
P-1; a 7.363, b 7.479, c 9.760, α 68.9, β 68.4, γ 61.0
K 2i 0.982 0.892 0.167
Tl 1h 0.500 0.500 0.500
Tl 1f 0.500 0.000 0.500
Tl 2i 0.463 0.918 0.168
Sb 1b 0.000 0.000 0.500
Sb 2i 0.037 0.585 0.830
Sb 2i 0.466 0.403 0.169
Sb 1g 0.000 0.500 0.500
O 2i 0.257 0.326 0.163
O 2i 0.141 0.441 0.660
O 2i 0.899 0.806 0.477
O 2i 0.641 0.321 0.973
O 2i 0.594 0.108 0.276
O 2i 0.278 0.499 0.361
O 2i 0.984 0.877 0.712
O 2i 0.656 0.477 0.218
O 2i 0.321 0.821 0.454
O 2i 0.055 0.317 0.981
K has 6 O at 2.53–2.81 Å; Tl has 2 to 5 O at 2.02–2.85 Å; Sb has 6 O at 1.91–2.04 Å.

The lowest states of the two searches for K3TlSb4O13, in the potential:
group  atoms  Å³/atom  meV/atom
Pmma      42    13.35       0.0
P1        42    13.44      56.3
P1        42    13.37      62.9
P1        42    13.43      64.1
Cm        21    13.35      64.8
Cm        21    13.35      64.8
C2        42    13.38      67.9
P-1       42    13.36      68.5
P1        21    13.53      75.7
P1        42    13.60      76.4
C2/m      42    13.40      76.5
P1        42    13.53      77.6

The lowest of them:
Pmma; a 7.293, b 7.330, c 10.486, α 90.0, β 90.0, γ 90.0
K 4k 0.250 0.753 0.252
K 2c 0.500 0.000 0.500
Tl 2b 0.000 0.500 0.000
Sb 4k 0.750 0.250 0.251
Sb 2d 0.000 0.500 0.500
Sb 2a 0.500 0.000 0.000
O 8l 0.944 0.305 0.375
O 2f 0.750 0.500 0.180
O 2f 0.750 0.500 0.568
O 2f 0.250 0.500 0.090
O 8l 0.557 0.199 0.122
O 2e 0.250 0.000 0.684
O 2e 0.250 0.000 0.069
K has 6 or 7 O at 2.52–2.65 Å; Tl has 2 O at 2.05 Å; Sb has 6 O at 1.96–1.99 Å.

The lowest states of the two searches for KTlSb4O12, in the potential:
group  atoms  Å³/atom  meV/atom
P-31m     18    13.93       0.0
P-31m     18    13.94       0.0
Cm        36    14.10       9.2
Cm        18    14.27      17.7
Cm        18    14.27      17.7
R3        18    14.49      20.6
P-62m     18    14.10      31.2
P-62m     18    14.10      31.2
P1        36    14.39      32.9
P1        18    14.82      36.7
P2/m      18    13.28      41.5
P312      18    15.07      43.5

The lowest of them:
P-31m; a 5.253, b 5.253, c 10.490, α 90.0, β 90.0, γ 120.0
K 1b 0.000 0.000 0.500
Tl 1a 0.000 0.000 0.000
Sb 4h 0.667 0.333 0.226
O 6k 0.622 0.622 0.324
O 6k 0.361 0.361 0.118
K has 6 O at 2.71 Å; Tl has 6 O at 2.26 Å; Sb has 6 O at 1.94–2.03 Å.

The lowest states of the two searches for KTlSb4O11, in the potential:
group  atoms  Å³/atom  meV/atom
P-1       34    14.43       0.0
P-1       34    14.42       3.3
P1        34    14.45       5.0
P1        34    14.46       5.3
P1        34    14.40       5.4
P1        34    14.43       7.4
C2/m      34    16.53      19.2
P1        34    16.59      22.3
Cm        34    16.62      22.9
C2/m      34    16.70      26.0
P21/m     34    16.34      29.8
P1        34    17.04      30.2

The lowest of them:
P-1; a 7.449, b 7.615, c 9.376, α 102.2, β 106.9, γ 95.3
K 2i 0.875 0.732 0.878
Tl 2i 0.890 0.229 0.366
Sb 2i 0.425 0.835 0.048
Sb 2i 0.210 0.865 0.296
Sb 2i 0.549 0.676 0.458
Sb 2i 0.814 0.628 0.198
O 2i 0.454 0.780 0.261
O 2i 0.241 0.625 0.913
O 2i 0.744 0.585 0.368
O 2i 0.207 0.929 0.103
O 2i 0.331 0.792 0.485
O 2i 0.390 0.435 0.366
O 2i 0.949 0.881 0.307
O 2i 0.734 0.882 0.591
O 2i 0.635 0.700 0.039
O 2i 0.066 0.614 0.183
O 2i 0.405 0.928 0.863
K has 6 O at 2.54–2.86 Å; Tl has 4 O at 2.47–2.94 Å; Sb has 5 or 6 O at 1.90–2.12 Å.

The lowest states of the two searches for TlSb3O8, in the potential:
group  atoms  Å³/atom  meV/atom
P-1       24    12.75       0.0
C2/m      24    12.54      23.4
C2/m      24    12.54      23.4
C2/c      24    12.54      25.9
C2/c      24    12.54      25.9
C2/m      24    12.26      32.5
Cc        24    12.53      48.3
P1        24    12.59      53.0
Cc        24    12.73      56.0
P1        24    12.96      61.5
P1        24    12.88      63.8
P1        24    12.88      63.8

The lowest of them:
P-1; a 6.711, b 6.925, c 7.588, α 76.2, β 64.1, γ 78.2
Tl 2i 0.481 0.231 0.191
Sb 2i 0.881 0.625 0.193
Sb 2i 0.708 0.298 0.658
Sb 2i 0.947 0.061 0.305
O 2i 0.742 0.035 0.829
O 2i 0.345 0.842 0.515
O 2i 0.969 0.331 0.114
O 2i 0.834 0.912 0.191
O 2i 0.177 0.588 0.195
O 2i 0.730 0.545 0.474
O 2i 0.031 0.185 0.483
O 2i 0.600 0.642 0.165
Tl has 11 O at 2.67–3.16 Å; Sb has 6 O at 1.91–2.15 Å.

The lowest states of the two searches for TlSb2O6, in the potential:
group  atoms  Å³/atom  meV/atom
P-31m     18    14.39       0.0
P-31m     18    14.39       0.0
P1        18    14.90      16.6
Cm        18    14.71      16.8
Cm        18    14.71      16.8
P1        36    15.22      31.2
P1        18    15.22      31.2
P1        18    15.24      31.5
P31m      27    14.27      36.1
P1        18    15.23      36.7
Cm        54    14.30      38.5
Cm        54    14.38      39.1

The lowest of them:
P-31m; a 5.258, b 5.258, c 10.815, α 90.0, β 90.0, γ 120.0
Tl 1a 0.000 0.000 0.000
Tl 1b 0.000 0.000 0.500
Sb 4h 0.333 0.667 0.281
O 6k 0.379 0.000 0.186
O 6k 0.640 0.000 0.385
Tl has 6 O at 2.27–2.83 Å; Sb has 6 O at 1.94–2.03 Å.

The lowest states of the two searches for KSb2AuO7, in the potential:
group  atoms  Å³/atom  meV/atom
C2/m      22    12.95       0.0
C2/m      22    12.95       0.0
P-1       22    12.67      17.2
C2/c      22    12.45      34.2
C2/c      22    12.45      34.2
P21/m     22    13.77      50.6
Cm        22    13.08      56.0
Cm        22    13.09      56.0
P-1       22    12.52      61.2
P-1       22    12.52      61.2
P-1       44    13.82      61.8
P-1       44    13.82      62.0

The lowest of them:
C2/m; a 12.430, b 7.281, c 8.443, α 90.0, β 131.8, γ 90.0
K 4i 0.290 0.000 0.692
Sb 8j 0.580 0.749 0.779
Au 4i 0.154 0.000 0.195
O 8j 0.287 0.699 0.900
O 8j 0.100 0.807 0.293
O 4h 0.500 0.818 0.500
O 4i 0.563 0.000 0.842
O 4i 0.113 0.000 0.743
K has 8 O at 2.51–2.88 Å; Sb has 6 O at 1.91–2.07 Å; Au has 4 O at 1.95–2.01 Å.

The lowest states of the two searches for K2Sb3AuO10, in the potential:
group  atoms  Å³/atom  meV/atom
P-1       16    12.99       0.0
P-1       16    12.99       0.0
P21/c     32    14.49      12.3
P1        16    13.02      23.2
P1        32    13.12      41.7
Cc        32    12.65      43.4
C2        16    12.45      43.6
P1        32    15.80      44.6
P-1       32    13.23      45.9
P-1       16    15.18      51.9
P1        16    13.05      53.5
Cm        16    15.54      54.5

The lowest of them:
P-1; a 5.185, b 6.681, c 7.145, α 106.0, β 100.6, γ 112.5
K 2i 0.677 0.353 0.900
Sb 2i 0.329 0.644 0.590
Sb 1b 0.000 0.000 0.500
Au 1a 0.000 0.000 0.000
O 2i 0.407 0.251 0.140
O 2i 0.996 0.864 0.218
O 2i 0.015 0.476 0.318
O 2i 0.315 0.933 0.615
O 2i 0.653 0.680 0.460
K has 7 O at 2.49–2.92 Å; Sb has 6 O at 1.90–2.13 Å; Au has 4 O at 1.96–2.01 Å.
